# The removal of an element for S2: MgTiH2N

Its self-consistent runs, the preliminary ones and those for corrections included. Energies and band edges depend on the cutoff and k-points, and different programs and functionals share no zero
| Program | Functional | Cutoff (eV) | Cell | Å³/atom | k-points | Energy (eV) | Pressure (GPa) | Largest force (eV/Å) |
| --- | --- | --- | --- | --- | --- | --- | --- | --- |
| VASP | r2scan+rvv10 (spin) | 500 | Mg4Ti4N4 | 13.120 | 7 | −126.11732 |  | 0.5056 |
| VASP | r2scan+rvv10 (spin) | 600 | Mg4Ti4N4 | 13.114 | 28 | −126.19041 | 0.018 | 0.0193 |
| VASP | r2scan+rvv10 (spin) | 600 | Mg4Ti4N4 | 13.114 | 28 | −126.19042 | 0.017 | 0.0191 |
| VASP | r2scan+rvv10 (spin) | 500 | Mg4Ti4N4 | 14.721 | 7 | −124.95221 |  | 1.1926 |
| VASP | r2scan+rvv10 | 600 | Mg4Ti4N4 | 13.106 | 8 | −126.20623 | −0.046 | 0.0116 |
| VASP | r2scan+rvv10 | 600 | Mg4Ti4N4 | 13.111 | 16 | −126.21557 | 0.036 | 0.0019 |
| VASP | r2scan+rvv10 (spin) | 500 | Mg4Ti4N4 | 13.114 | 32 | −126.13152 |  | 0.0280 |
| VASP | r2scan+rvv10 | 500 | Mg4Ti4N4 | 13.114 | 32 | −126.13152 |  | 0.0314 |
| VASP | r2scan+rvv10 | 600 | Mg4Ti4N4 | 13.114 | 42 | −126.19277 | 0.007 | 0.0206 |
| VASP | r2scan+rvv10 (spin) | 500 | Ti1N1 | 9.537 | 16 | −27.94868 |  | 0.0000 |
| VASP | r2scan+rvv10 | 600 | Ti1N1 | 9.415 | 47 | −27.94962 | 0.176 | 0.0000 |
| VASP | r2scan+rvv10 (spin) | 500 | Ti1N1 | 9.415 | 84 | −27.94027 |  | 0.0000 |
| VASP | r2scan+rvv10 | 500 | Ti1N1 | 9.415 | 84 | −27.94027 |  | 0.0000 |
| VASP | r2scan+rvv10 | 600 | Ti1N1 | 9.415 | 195 | −27.94823 | 0.200 | 0.0000 |
| VASP | r2scan+rvv10 | 600 | Mg4Ti4N4 | 13.114 | 42 | −126.19277 | 0.030 | 0.0216 |
